# A pull to the peak of the stress for F2-1: K2Na5Li19Cu4Ag2Cl32

Its self-consistent runs, the preliminary ones and those for corrections included. Energies and band edges depend on the cutoff and k-points, and different programs and functionals share no zero. A gap that is reported also takes in k-points off these meshes
| Program | Functional | Cutoff (eV) | Cell | Å³/atom | k-points | Energy (eV) | Band edges on its mesh (eV) | Pressure (GPa) | Largest force (eV/Å) |
| --- | --- | --- | --- | --- | --- | --- | --- | --- | --- |
| Our DFT code | r2scan+rvv10 | 500 | K2Na5Li19Ag2Cu4Cl32 | 18.683 | 7 | −90911.25338 | 4.9310 7.3324 | −0.005 | 0.0079 |
| Our DFT code | r2scan+rvv10 | 500 | K2Na5Li19Ag2Cu4Cl32 | 18.683 | 23 | −90911.25343 | 4.9315 7.3325 | −0.005 | 0.0079 |
| Our DFT code | r2scan+rvv10 | 500 | K2Na5Li19Ag2Cu4Cl32 | 18.764 | 10 | −90911.23484 | 4.9085 7.2853 | −0.191 | 0.0015 |
| Our DFT code | r2scan+rvv10 | 500 | K2Na5Li19Ag2Cu4Cl32 | 18.953 | 10 | −90911.21687 | 4.7958 7.1828 | −0.470 | 0.0006 |
| Our DFT code | r2scan+rvv10 | 500 | K2Na5Li19Ag2Cu4Cl32 | 18.953 | 10 | −90911.21414 | 4.7948 7.1262 | −0.468 | 0.0013 |
| Our DFT code | r2scan+rvv10 | 500 | K2Na5Li19Ag2Cu4Cl32 | 18.763 | 10 | −90911.22028 | 4.8965 7.2538 | −0.199 | 0.0015 |
| Our DFT code | r2scan+rvv10 | 500 | K2Na5Li19Ag2Cu4Cl32 | 18.763 | 10 | −90911.22151 | 4.9039 7.2677 | −0.173 | 0.0029 |
| Our DFT code | r2scan+rvv10 | 500 | K2Na5Li19Ag2Cu4Cl32 | 18.763 | 10 | −90911.22183 | 4.9067 7.2883 | −0.190 | 0.0017 |
| Our DFT code | r2scan+rvv10 | 500 | K2Na5Li19Ag2Cu4Cl32 | 18.742 | 10 | −90911.23548 | 4.9241 7.3138 | −0.156 | 0.0025 |
| Our DFT code | r2scan+rvv10 | 500 | K2Na5Li19Ag2Cu4Cl32 | 18.905 | 10 | −90910.99476 | 4.8911 7.2479 | −0.427 | 0.0010 |
| Our DFT code | r2scan+rvv10 | 500 | K2Na5Li19Ag2Cu4Cl32 | 18.991 | 10 | −90910.99756 | 4.8352 7.1809 | −0.561 | 0.0013 |
| Our DFT code | r2scan+rvv10 | 500 | K2Na5Li19Ag2Cu4Cl32 | 18.977 | 10 | −90910.99772 | 4.8436 7.1919 | −0.539 | 0.0010 |
| Our DFT code | r2scan+rvv10 | 500 | K2Na5Li19Ag2Cu4Cl32 | 19.265 | 10 | −90910.43115 | 4.7268 7.0363 | −0.543 | 0.0018 |
| Our DFT code | r2scan+rvv10 | 500 | K2Na5Li19Ag2Cu4Cl32 | 19.362 | 10 | −90910.43702 | 4.6627 6.9673 | −0.684 | 0.0017 |
| Our DFT code | r2scan+rvv10 | 500 | K2Na5Li19Ag2Cu4Cl32 | 19.724 | 10 | −90909.88021 | 4.4805 6.7689 | −0.606 | 0.0015 |
| Our DFT code | r2scan+rvv10 | 500 | K2Na5Li19Ag2Cu4Cl32 | 19.736 | 10 | −90909.88144 | 4.4688 6.7616 | −0.610 | 0.0011 |
| Our DFT code | r2scan+rvv10 | 500 | K2Na5Li19Ag2Cu4Cl32 | 19.172 | 10 | −90910.73617 | 4.7492 7.0652 | −0.657 | 0.0023 |
| Our DFT code | r2scan+rvv10 | 500 | K2Na5Li19Ag2Cu4Cl32 | 19.156 | 10 | −90910.73654 | 4.7609 7.0769 | −0.632 | 0.0011 |
| Our DFT code | r2scan+rvv10 | 500 | K2Na5Li19Ag2Cu4Cl32 | 19.551 | 10 | −90910.15047 | 4.5642 6.8630 | −0.656 | 0.0015 |
| Our DFT code | r2scan+rvv10 | 500 | K2Na5Li19Ag2Cu4Cl32 | 19.259 | 10 | −90910.59771 | 4.7107 7.0110 | −0.665 | 0.0015 |
| Our DFT code | r2scan+rvv10 | 500 | K2Na5Li19Ag2Cu4Cl32 | 19.249 | 10 | −90910.59786 | 4.7169 7.0185 | −0.647 | 0.0021 |
| Our DFT code | r2scan+rvv10 | 500 | K2Na5Li19Ag2Cu4Cl32 | 19.457 | 10 | −90910.29206 | 4.6153 6.9146 | −0.674 | 0.0006 |
